# A shear to the peak of the stress for S273: NaFeCuO2

Its self-consistent runs, the preliminary ones and those for corrections included. Energies and band edges depend on the program, functional, cutoff and k-points
| Program | Functional | Cutoff (eV) | Cell | Å³/atom | k-points | Energy (eV) | Pressure (GPa) | Largest force (eV/Å) |
| --- | --- | --- | --- | --- | --- | --- | --- | --- |
| Our DFT code | r2scan+rvv10 (spin) | 500 | Na4Cu4Fe4O8 | 11.560 | 17 | −54962.75348 | −0.097 | 0.0271 |
| Our DFT code | r2scan+rvv10 (spin) | 500 | Na4Cu4Fe4O8 | 11.558 | 56 | −54962.75400 | 0.007 | 0.0042 |
| Our DFT code | r2scan+rvv10 (spin) | 500 | Na4Cu4Fe4O8 | 11.558 | 111 | −54962.75394 | 0.008 | 0.0044 |
| Our DFT code | r2scan+rvv10 (spin) | 500 | Na4Cu4Fe4O8 | 11.558 | 181 | −54962.74891 | 0.023 | 0.0007 |
| Our DFT code | r2scan+rvv10 (spin) | 500 | Na4Cu4Fe4O8 | 11.674 | 181 | −54962.73650 | −0.905 | 0.0017 |
| Our DFT code | r2scan+rvv10 (spin) | 500 | Na4Cu4Fe4O8 | 11.674 | 181 | −54962.73576 | −0.933 | 0.0021 |
| Our DFT code | r2scan+rvv10 (spin) | 500 | Na4Cu4Fe4O8 | 11.674 | 181 | −54962.73895 | −0.809 | 0.0007 |
| Our DFT code | r2scan+rvv10 (spin) | 500 | Na4Cu4Fe4O8 | 11.558 | 181 | −54962.74576 | 0.032 | 0.0009 |
| Our DFT code | r2scan+rvv10 (spin) | 500 | Na4Cu4Fe4O8 | 11.558 | 181 | −54962.74578 | 0.074 | 0.0015 |
| Our DFT code | r2scan+rvv10 (spin) | 500 | Na4Cu4Fe4O8 | 11.561 | 181 | −54962.74892 | −0.004 | 0.0019 |
| Our DFT code | r2scan+rvv10 (spin) | 500 | Na4Cu4Fe4O8 | 11.561 | 181 | −54962.74892 | 0.001 | 0.0014 |
| Our DFT code | r2scan+rvv10 (spin) | 500 | Na4Cu4Fe4O8 | 11.569 | 181 | −54962.67351 | 0.220 | 0.0023 |
| Our DFT code | r2scan+rvv10 (spin) | 500 | Na4Cu4Fe4O8 | 11.595 | 181 | −54962.67415 | 0.014 | 0.0009 |
| Our DFT code | r2scan+rvv10 (spin) | 500 | Na4Cu4Fe4O8 | 11.597 | 181 | −54962.67419 | 0.000 | 0.0006 |
| Our DFT code | r2scan+rvv10 (spin) | 500 | Na4Cu4Fe4O8 | 11.646 | 181 | −54962.44171 | 0.476 | 0.0021 |
| Our DFT code | r2scan+rvv10 (spin) | 500 | Na4Cu4Fe4O8 | 11.708 | 181 | −54962.44550 | 0.008 | 0.0024 |
| Our DFT code | r2scan+rvv10 (spin) | 500 | Na4Cu4Fe4O8 | 11.818 | 181 | −54962.09525 | 0.466 | 0.0075 |
| Our DFT code | r2scan+rvv10 (spin) | 500 | Na4Cu4Fe4O8 | 11.880 | 181 | −54962.09954 | 0.017 | 0.0118 |
| Our DFT code | r2scan+rvv10 (spin) | 500 | Na4Cu4Fe4O8 | 12.053 | 181 | −54961.77508 | 0.986 | 0.0110 |
| Our DFT code | r2scan+rvv10 (spin) | 500 | Na4Cu4Fe4O8 | 12.204 | 181 | −54961.80496 | 0.003 | 0.0062 |
| Our DFT code | r2scan+rvv10 (spin) | 500 | Na4Cu4Fe4O8 | 12.209 | 74 | −54961.80592 | −0.016 | 0.0030 |
| Our DFT code | r2scan+rvv10 (spin) | 500 | Na4Cu4Fe4O8 | 12.207 | 74 | −54961.80596 | 0.007 | 0.0039 |
| Our DFT code | r2scan+rvv10 (spin) | 500 | Na4Cu4Fe4O8 | 11.794 | 181 | −54962.28422 | −0.042 | 0.0071 |
| Our DFT code | r2scan+rvv10 (spin) | 500 | Na4Cu4Fe4O8 | 11.788 | 181 | −54962.28426 | 0.011 | 0.0083 |
| Our DFT code | r2scan+rvv10 (spin) | 500 | Na4Cu4Fe4O8 | 11.966 | 181 | −54961.90295 | 0.281 | 0.0110 |
| Our DFT code | r2scan+rvv10 (spin) | 500 | Na4Cu4Fe4O8 | 12.007 | 181 | −54961.90524 | 0.021 | 0.0103 |
| Our DFT code | r2scan+rvv10 (spin) | 500 | Na4Cu4Fe4O8 | 11.834 | 181 | −54962.19443 | −0.003 | 0.0056 |
